# A search for the voltage window for S1: BaTi4Ge8

Its self-consistent runs, the preliminary ones and those for corrections included. Energies and band edges depend on the cutoff and k-points, and different programs and functionals share no zero
| Program | Functional | Cutoff (eV) | Cell | Å³/atom | k-points | Energy (eV) | Pressure (GPa) | Largest force (eV/Å) |
| --- | --- | --- | --- | --- | --- | --- | --- | --- |
| VASP | r2scan+rvv10 (spin) | 500 | Ba8Ge16 | 30.294 | 5 | −449.36043 |  | 0.1368 |
| VASP | r2scan+rvv10 | 600 | Ba8Ge16 | 29.812 | 5 | −449.42955 | 0.032 | 0.0044 |
| VASP | r2scan+rvv10 | 600 | Ba8Ge16 | 29.812 | 12 | −449.42167 | 0.514 | 0.0138 |
| VASP | r2scan+rvv10 (spin) | 500 | Ti20Ge16 | 16.005 | 5 | −540.51011 |  | 0.2314 |
| VASP | r2scan+rvv10 | 600 | Ti20Ge16 | 15.833 | 8 | −540.92170 | 0.102 | 0.0179 |
| VASP | r2scan+rvv10 (spin) | 500 | Ti20Ge16 | 15.833 | 16 | −540.55663 |  | 0.0366 |
| VASP | r2scan+rvv10 | 500 | Ti20Ge16 | 15.833 | 16 | −540.55664 |  | 0.0364 |
| VASP | r2scan+rvv10 | 600 | Ti20Ge16 | 15.833 | 24 | −540.88268 | 0.053 | 0.0413 |
| VASP | r2scan+rvv10 (spin) | 500 | Li8Ge8 | 17.230 | 8 | −144.86524 |  | 0.0715 |
| VASP | r2scan+rvv10 | 600 | Li8Ge8 | 16.852 | 9 | −144.93585 | 0.093 | 0.0209 |
| VASP | r2scan+rvv10 | 600 | Li8Ge8 | 16.852 | 28 | −144.98669 | −0.004 | 0.0216 |
| VASP | r2scan+rvv10 (spin) | 500 | Ba3Li4Ge8 | 22.895 | 6 | −214.01767 |  | 0.1955 |
| VASP | r2scan+rvv10 | 600 | Ba3Li4Ge8 | 22.298 | 12 | −214.08294 | 0.107 | 0.0015 |
| VASP | r2scan+rvv10 | 600 | Ba3Li4Ge8 | 22.298 | 50 | −214.10136 | 1.430 | 0.0471 |
| VASP | r2scan+rvv10 | 600 | Ba3Li4Ge8 | 22.277 | 50 | −214.10336 | −0.017 | 0.0153 |
| VASP | r2scan+rvv10 (spin) | 500 | Ba4Li4Ge8 | 25.733 | 6 | −243.28418 |  | 0.0600 |
| VASP | r2scan+rvv10 | 600 | Ba4Li4Ge8 | 25.210 | 10 | −243.33804 | −0.048 | 0.0018 |
| VASP | r2scan+rvv10 | 600 | Ba4Li4Ge8 | 25.210 | 32 | −243.34146 | 0.053 | 0.0179 |
